# Phonons of S39 in DFT: CsPoF3

Calculated with VASP (r²SCAN+rVV10) and phonopy.

## The displacements

| Run | Atom | Displacement (Å) | Energy above the undisplaced cell (meV) | Restoring force over displacement (eV/Å²) | Electronic steps |
| --- | --- | --- | --- | --- | --- |
| 1 | F 1 | 0.0200 0.0003 −0.0000 | 2.08 | 8.377 | 10 |
| 2 | F 1 | −0.0058 0.0191 −0.0000 | 0.49 | 3.207 | 13 |
| 3 | F 1 | −0.0044 −0.0043 0.0190 | 1.03 | 4.065 | 13 |
| 4 | F 2 | 0.0200 0.0003 −0.0000 | 1.46 | 6.801 | 10 |
| 5 | F 2 | −0.0058 0.0191 −0.0000 | 0.64 | 3.358 | 10 |
| 6 | F 2 | −0.0044 −0.0043 0.0190 | 0.83 | 4.095 | 12 |
| 7 | F 3 | 0.0200 0.0003 −0.0000 | 0.79 | 4.655 | 13 |
| 8 | F 3 | −0.0058 0.0191 −0.0000 | 1.38 | 5.953 | 13 |
| 9 | F 3 | −0.0044 −0.0043 0.0190 | 1.41 | 6.385 | 12 |
| 10 | F 4 | 0.0200 0.0003 −0.0000 | 0.79 | 3.208 | 13 |
| 11 | F 4 | −0.0058 0.0191 −0.0000 | 1.27 | 5.376 | 12 |
| 12 | F 4 | −0.0044 −0.0043 0.0190 | 1.23 | 4.103 | 10 |
| 13 | F 5 | 0.0200 0.0003 −0.0000 | 0.77 | 4.613 | 12 |
| 14 | F 5 | −0.0058 0.0191 −0.0000 | 0.49 | 2.861 | 10 |
| 15 | F 5 | −0.0044 −0.0043 0.0190 | 1.77 | 7.369 | 14 |
| 16 | F 6 | 0.0200 0.0003 −0.0000 | 0.85 | 4.376 | 13 |
| 17 | F 6 | −0.0058 0.0191 −0.0000 | 0.63 | 2.572 | 13 |
| 18 | F 6 | −0.0044 −0.0043 0.0190 | 1.20 | 6.350 | 10 |
| 19 | F 7 | 0.0200 0.0003 −0.0000 | 1.47 | 7.077 | 14 |
| 20 | F 7 | −0.0058 0.0191 −0.0000 | 0.56 | 3.233 | 10 |
| 21 | F 7 | −0.0044 −0.0043 0.0190 | 1.61 | 8.038 | 13 |
| 22 | F 8 | 0.0200 0.0003 −0.0000 | 0.65 | 2.946 | 9 |
| 23 | F 8 | −0.0058 0.0191 −0.0000 | 2.21 | 11.836 | 13 |
| 24 | F 8 | −0.0044 −0.0043 0.0190 | 0.65 | 3.110 | 14 |
| 25 | F 9 | 0.0200 0.0003 −0.0000 | 1.28 | 5.698 | 12 |
| 26 | F 9 | −0.0058 0.0191 −0.0000 | 0.62 | 3.727 | 12 |
| 27 | F 9 | −0.0044 −0.0043 0.0190 | 1.22 | 6.515 | 12 |
| 28 | F 10 | 0.0200 0.0003 −0.0000 | 0.63 | 3.701 | 10 |
| 29 | F 10 | −0.0058 0.0191 −0.0000 | 1.29 | 5.982 | 12 |
| 30 | F 10 | −0.0044 −0.0043 0.0190 | 1.49 | 7.689 | 10 |
| 31 | F 11 | 0.0200 0.0003 −0.0000 | 1.16 | 5.639 | 13 |
| 32 | F 11 | −0.0058 0.0191 −0.0000 | 0.70 | 3.433 | 13 |
| 33 | F 11 | −0.0044 −0.0043 0.0190 | 0.81 | 4.152 | 13 |
| 34 | F 12 | 0.0200 0.0003 −0.0000 | 1.27 | 6.428 | 10 |
| 35 | F 12 | −0.0058 0.0191 −0.0000 | 0.59 | 3.154 | 12 |
| 36 | F 12 | −0.0044 −0.0043 0.0190 | 0.90 | 4.109 | 13 |
| 37 | F 13 | 0.0200 0.0003 −0.0000 | 0.40 | 3.517 | 13 |
| 38 | F 13 | −0.0058 0.0191 −0.0000 | 1.43 | 5.416 | 12 |
| 39 | F 13 | −0.0044 −0.0043 0.0190 | 0.58 | 4.870 | 14 |
| 40 | F 14 | 0.0200 0.0003 −0.0000 | 0.99 | 5.962 | 13 |
| 41 | F 14 | −0.0058 0.0191 −0.0000 | 0.55 | 3.164 | 13 |
| 42 | F 14 | −0.0044 −0.0043 0.0190 | 0.75 | 4.031 | 13 |
| 43 | F 15 | 0.0200 0.0003 −0.0000 | 0.87 | 4.229 | 13 |
| 44 | F 15 | −0.0058 0.0191 −0.0000 | 0.64 | 3.273 | 13 |
| 45 | F 15 | −0.0044 −0.0043 0.0190 | 0.89 | 4.038 | 13 |
| 46 | F 16 | 0.0200 0.0003 −0.0000 | 0.73 | 3.671 | 13 |
| 47 | F 16 | −0.0058 0.0191 −0.0000 | 2.25 | 11.737 | 13 |
| 48 | F 16 | −0.0044 −0.0043 0.0190 | 0.50 | 2.620 | 13 |
| 49 | F 17 | 0.0200 0.0003 −0.0000 | 0.62 | 3.067 | 13 |
| 50 | F 17 | −0.0058 0.0191 −0.0000 | 0.64 | 2.616 | 9 |
| 51 | F 17 | −0.0044 −0.0043 0.0190 | 1.31 | 6.920 | 9 |
| 52 | F 18 | 0.0200 0.0003 −0.0000 | 0.67 | 3.768 | 10 |
| 53 | F 18 | −0.0058 0.0191 −0.0000 | 0.60 | 2.916 | 13 |
| 54 | F 18 | −0.0044 −0.0043 0.0190 | 1.78 | 8.582 | 13 |
| 55 | F 19 | 0.0200 0.0003 −0.0000 | 0.61 | 3.850 | 14 |
| 56 | F 19 | −0.0058 0.0191 −0.0000 | 0.64 | 3.828 | 9 |
| 57 | F 19 | −0.0044 −0.0043 0.0190 | 1.78 | 7.862 | 9 |
| 58 | F 20 | 0.0200 0.0003 −0.0000 | 0.85 | 4.336 | 13 |
| 59 | F 20 | −0.0058 0.0191 −0.0000 | 0.75 | 3.998 | 10 |
| 60 | F 20 | −0.0044 −0.0043 0.0190 | 0.65 | 3.092 | 10 |
| 61 | F 21 | 0.0200 0.0003 −0.0000 | 0.53 | 4.651 | 10 |
| 62 | F 21 | −0.0058 0.0191 −0.0000 | 0.47 | 3.311 | 11 |
| 63 | F 21 | −0.0044 −0.0043 0.0190 | 0.27 | 3.142 | 13 |
| 64 | F 22 | 0.0200 0.0003 −0.0000 | 1.15 | 5.078 | 13 |
| 65 | F 22 | −0.0058 0.0191 −0.0000 | 0.71 | 3.369 | 13 |
| 66 | F 22 | −0.0044 −0.0043 0.0190 | 2.00 | 10.525 | 13 |
| 67 | F 23 | 0.0200 0.0003 −0.0000 | 0.87 | 5.262 | 10 |
| 68 | F 23 | −0.0058 0.0191 −0.0000 | 0.47 | 3.113 | 13 |
| 69 | F 23 | −0.0044 −0.0043 0.0190 | 0.51 | 3.758 | 13 |
| 70 | F 24 | 0.0200 0.0003 −0.0000 | 1.28 | 6.091 | 10 |
| 71 | F 24 | −0.0058 0.0191 −0.0000 | 0.71 | 3.909 | 10 |
| 72 | F 24 | −0.0044 −0.0043 0.0190 | 0.47 | 2.777 | 12 |
| 73 | Cs 25 | 0.0200 0.0003 −0.0000 | 0.39 | 2.056 | 13 |
| 74 | Cs 25 | −0.0058 0.0191 −0.0000 | 0.30 | 1.286 | 12 |
| 75 | Cs 25 | −0.0044 −0.0043 0.0190 | 0.47 | 2.718 | 13 |
| 76 | Cs 26 | 0.0200 0.0003 −0.0000 | 0.29 | 1.382 | 13 |
| 77 | Cs 26 | −0.0058 0.0191 −0.0000 | 0.49 | 2.826 | 13 |
| 78 | Cs 26 | −0.0044 −0.0043 0.0190 | 0.64 | 3.047 | 13 |
| 79 | Cs 27 | 0.0200 0.0003 −0.0000 | 0.65 | 2.932 | 13 |
| 80 | Cs 27 | −0.0058 0.0191 −0.0000 | 0.26 | 1.131 | 10 |
| 81 | Cs 27 | −0.0044 −0.0043 0.0190 | 0.27 | 1.171 | 13 |
| 82 | Cs 28 | 0.0200 0.0003 −0.0000 | 0.48 | 3.108 | 13 |
| 83 | Cs 28 | −0.0058 0.0191 −0.0000 | 0.27 | 1.165 | 13 |
| 84 | Cs 28 | −0.0044 −0.0043 0.0190 | 0.17 | 1.176 | 13 |
| 85 | Cs 29 | 0.0200 0.0003 −0.0000 | 0.09 | 2.037 | 13 |
| 86 | Cs 29 | −0.0058 0.0191 −0.0000 | 0.25 | 1.220 | 13 |
| 87 | Cs 29 | −0.0044 −0.0043 0.0190 | 0.57 | 2.779 | 13 |
| 88 | Cs 30 | 0.0200 0.0003 −0.0000 | 0.27 | 1.376 | 13 |
| 89 | Cs 30 | −0.0058 0.0191 −0.0000 | 0.56 | 2.806 | 10 |
| 90 | Cs 30 | −0.0044 −0.0043 0.0190 | 0.57 | 3.021 | 10 |
| 91 | Cs 31 | 0.0200 0.0003 −0.0000 | 0.64 | 2.902 | 10 |
| 92 | Cs 31 | −0.0058 0.0191 −0.0000 | 0.48 | 2.391 | 13 |
| 93 | Cs 31 | −0.0044 −0.0043 0.0190 | 0.36 | 1.654 | 13 |
| 94 | Cs 32 | 0.0200 0.0003 −0.0000 | 0.47 | 2.927 | 12 |
| 95 | Cs 32 | −0.0058 0.0191 −0.0000 | 0.43 | 2.312 | 13 |
| 96 | Cs 32 | −0.0044 −0.0043 0.0190 | 0.28 | 1.651 | 13 |
| 97 | Po 33 | 0.0200 0.0003 −0.0000 | 5.06 | 23.966 | 10 |
| 98 | Po 33 | −0.0058 0.0191 −0.0000 | 4.64 | 22.310 | 13 |
| 99 | Po 33 | −0.0044 −0.0043 0.0190 | 4.61 | 24.839 | 12 |
| 100 | Po 34 | 0.0200 0.0003 −0.0000 | 5.25 | 22.810 | 12 |
| 101 | Po 34 | −0.0058 0.0191 −0.0000 | 3.45 | 19.270 | 14 |
| 102 | Po 34 | −0.0044 −0.0043 0.0190 | 4.88 | 24.309 | 12 |
| 103 | Po 35 | 0.0200 0.0003 −0.0000 | 1.20 | 4.597 | 12 |
| 104 | Po 35 | −0.0058 0.0191 −0.0000 | 1.56 | 7.663 | 13 |
| 105 | Po 35 | −0.0044 −0.0043 0.0190 | 1.14 | 7.559 | 12 |
| 106 | Po 36 | 0.0200 0.0003 −0.0000 | 0.97 | 4.500 | 13 |
| 107 | Po 36 | −0.0058 0.0191 −0.0000 | 1.32 | 7.591 | 10 |
| 108 | Po 36 | −0.0044 −0.0043 0.0190 | 1.94 | 7.265 | 13 |
| 109 | Po 37 | 0.0200 0.0003 −0.0000 | 4.40 | 22.748 | 12 |
| 110 | Po 37 | −0.0058 0.0191 −0.0000 | 3.86 | 19.177 | 12 |
| 111 | Po 37 | −0.0044 −0.0043 0.0190 | 5.27 | 23.820 | 13 |
| 112 | Po 38 | 0.0200 0.0003 −0.0000 | 4.57 | 23.634 | 13 |
| 113 | Po 38 | −0.0058 0.0191 −0.0000 | 4.90 | 22.493 | 12 |
| 114 | Po 38 | −0.0044 −0.0043 0.0190 | 4.94 | 24.463 | 13 |
| 115 | Po 39 | 0.0200 0.0003 −0.0000 | 1.34 | 4.756 | 13 |
| 116 | Po 39 | −0.0058 0.0191 −0.0000 | 1.30 | 7.717 | 13 |
| 117 | Po 39 | −0.0044 −0.0043 0.0190 | 0.86 | 7.281 | 10 |
| 118 | Po 40 | 0.0200 0.0003 −0.0000 | 0.66 | 4.844 | 10 |
| 119 | Po 40 | −0.0058 0.0191 −0.0000 | 1.88 | 7.776 | 13 |
| 120 | Po 40 | −0.0044 −0.0043 0.0190 | 1.97 | 7.229 | 13 |
| 121 | F 1 | −0.0200 −0.0003 0.0000 | 1.16 | 7.843 | 13 |
| 122 | F 1 | 0.0058 −0.0191 0.0000 | 0.78 | 3.211 | 10 |
| 123 | F 1 | 0.0044 0.0043 −0.0190 | 0.62 | 4.078 | 13 |
| 124 | F 2 | −0.0200 −0.0003 0.0000 | 1.37 | 7.316 | 13 |
| 125 | F 2 | 0.0058 −0.0191 0.0000 | 0.69 | 3.316 | 10 |
| 126 | F 2 | 0.0044 0.0043 −0.0190 | 0.81 | 4.053 | 10 |
| 127 | F 3 | −0.0200 −0.0003 0.0000 | 1.04 | 4.543 | 13 |
| 128 | F 3 | 0.0058 −0.0191 0.0000 | 1.07 | 6.182 | 12 |
| 129 | F 3 | 0.0044 0.0043 −0.0190 | 1.23 | 6.668 | 13 |
| 130 | F 4 | −0.0200 −0.0003 0.0000 | 0.50 | 3.209 | 13 |
| 131 | F 4 | 0.0058 −0.0191 0.0000 | 0.90 | 5.586 | 13 |
| 132 | F 4 | 0.0044 0.0043 −0.0190 | 0.43 | 4.250 | 13 |
| 133 | F 5 | −0.0200 −0.0003 0.0000 | 1.07 | 4.565 | 13 |
| 134 | F 5 | 0.0058 −0.0191 0.0000 | 0.64 | 2.820 | 13 |
| 135 | F 5 | 0.0044 0.0043 −0.0190 | 1.31 | 8.005 | 13 |
| 136 | F 6 | −0.0200 −0.0003 0.0000 | 0.90 | 4.439 | 10 |
| 137 | F 6 | 0.0058 −0.0191 0.0000 | 0.39 | 2.579 | 13 |
| 138 | F 6 | 0.0044 0.0043 −0.0190 | 1.27 | 5.998 | 10 |
| 139 | F 7 | −0.0200 −0.0003 0.0000 | 1.27 | 6.645 | 13 |
| 140 | F 7 | 0.0058 −0.0191 0.0000 | 0.72 | 3.282 | 10 |
| 141 | F 7 | 0.0044 0.0043 −0.0190 | 1.73 | 8.636 | 10 |
| 142 | F 8 | −0.0200 −0.0003 0.0000 | 0.51 | 2.895 | 13 |
| 143 | F 8 | 0.0058 −0.0191 0.0000 | 2.81 | 13.268 | 13 |
| 144 | F 8 | 0.0044 0.0043 −0.0190 | 0.61 | 3.161 | 13 |
| 145 | F 9 | −0.0200 −0.0003 0.0000 | 1.08 | 6.059 | 13 |
| 146 | F 9 | 0.0058 −0.0191 0.0000 | 0.82 | 3.648 | 13 |
| 147 | F 9 | 0.0044 0.0043 −0.0190 | 1.36 | 6.187 | 13 |
| 148 | F 10 | −0.0200 −0.0003 0.0000 | 0.84 | 3.781 | 10 |
| 149 | F 10 | 0.0058 −0.0191 0.0000 | 1.12 | 6.173 | 13 |
| 150 | F 10 | 0.0044 0.0043 −0.0190 | 1.49 | 7.309 | 10 |
| 151 | F 11 | −0.0200 −0.0003 0.0000 | 1.17 | 6.042 | 12 |
| 152 | F 11 | 0.0058 −0.0191 0.0000 | 0.65 | 3.383 | 14 |
| 153 | F 11 | 0.0044 0.0043 −0.0190 | 0.86 | 4.151 | 13 |
| 154 | F 12 | −0.0200 −0.0003 0.0000 | 1.23 | 6.030 | 10 |
| 155 | F 12 | 0.0058 −0.0191 0.0000 | 0.66 | 3.078 | 13 |
| 156 | F 12 | 0.0044 0.0043 −0.0190 | 0.74 | 4.057 | 13 |
| 157 | F 13 | −0.0200 −0.0003 0.0000 | 0.99 | 3.534 | 13 |
| 158 | F 13 | 0.0058 −0.0191 0.0000 | 0.77 | 5.527 | 13 |
| 159 | F 13 | 0.0044 0.0043 −0.0190 | 1.29 | 4.690 | 12 |
| 160 | F 14 | −0.0200 −0.0003 0.0000 | 1.46 | 6.261 | 10 |
| 161 | F 14 | 0.0058 −0.0191 0.0000 | 0.72 | 3.142 | 10 |
| 162 | F 14 | 0.0044 0.0043 −0.0190 | 0.87 | 4.021 | 13 |
| 163 | F 15 | −0.0200 −0.0003 0.0000 | 0.83 | 4.100 | 13 |
| 164 | F 15 | 0.0058 −0.0191 0.0000 | 0.66 | 3.209 | 13 |
| 165 | F 15 | 0.0044 0.0043 −0.0190 | 0.77 | 4.160 | 13 |
| 166 | F 16 | −0.0200 −0.0003 0.0000 | 0.73 | 3.637 | 13 |
| 167 | F 16 | 0.0058 −0.0191 0.0000 | 2.70 | 13.114 | 10 |
| 168 | F 16 | 0.0044 0.0043 −0.0190 | 0.53 | 2.585 | 10 |
| 169 | F 17 | −0.0200 −0.0003 0.0000 | 0.58 | 2.993 | 13 |
| 170 | F 17 | 0.0058 −0.0191 0.0000 | 0.40 | 2.596 | 13 |
| 171 | F 17 | 0.0044 0.0043 −0.0190 | 1.57 | 7.514 | 13 |
| 172 | F 18 | −0.0200 −0.0003 0.0000 | 0.88 | 4.013 | 13 |
| 173 | F 18 | 0.0058 −0.0191 0.0000 | 0.54 | 2.795 | 13 |
| 174 | F 18 | 0.0044 0.0043 −0.0190 | 1.51 | 7.946 | 10 |
| 175 | F 19 | −0.0200 −0.0003 0.0000 | 0.89 | 3.719 | 9 |
| 176 | F 19 | 0.0058 −0.0191 0.0000 | 0.84 | 3.782 | 14 |
| 177 | F 19 | 0.0044 0.0043 −0.0190 | 1.48 | 8.508 | 10 |
| 178 | F 20 | −0.0200 −0.0003 0.0000 | 0.95 | 4.645 | 10 |
| 179 | F 20 | 0.0058 −0.0191 0.0000 | 0.87 | 4.171 | 10 |
| 180 | F 20 | 0.0044 0.0043 −0.0190 | 0.58 | 3.042 | 13 |
| 181 | F 21 | −0.0200 −0.0003 0.0000 | 1.28 | 4.433 | 13 |
| 182 | F 21 | 0.0058 −0.0191 0.0000 | 0.84 | 3.269 | 13 |
| 183 | F 21 | 0.0044 0.0043 −0.0190 | 0.99 | 3.157 | 10 |
| 184 | F 22 | −0.0200 −0.0003 0.0000 | 0.96 | 5.235 | 11 |
| 185 | F 22 | 0.0058 −0.0191 0.0000 | 0.64 | 3.394 | 13 |
| 186 | F 22 | 0.0044 0.0043 −0.0190 | 2.06 | 9.701 | 10 |
| 187 | F 23 | −0.0200 −0.0003 0.0000 | 1.24 | 5.366 | 13 |
| 188 | F 23 | 0.0058 −0.0191 0.0000 | 0.76 | 3.078 | 13 |
| 189 | F 23 | 0.0044 0.0043 −0.0190 | 0.99 | 3.786 | 10 |
| 190 | F 24 | −0.0200 −0.0003 0.0000 | 1.08 | 5.680 | 13 |
| 191 | F 24 | 0.0058 −0.0191 0.0000 | 0.88 | 4.132 | 10 |
| 192 | F 24 | 0.0044 0.0043 −0.0190 | 0.65 | 2.869 | 13 |
| 193 | Cs 25 | −0.0200 −0.0003 0.0000 | 0.44 | 2.064 | 13 |
| 194 | Cs 25 | 0.0058 −0.0191 0.0000 | 0.21 | 1.255 | 12 |
| 195 | Cs 25 | 0.0044 0.0043 −0.0190 | 0.62 | 2.726 | 13 |
| 196 | Cs 26 | −0.0200 −0.0003 0.0000 | 0.27 | 1.405 | 12 |
| 197 | Cs 26 | 0.0058 −0.0191 0.0000 | 0.63 | 2.807 | 13 |
| 198 | Cs 26 | 0.0044 0.0043 −0.0190 | 0.59 | 3.038 | 13 |
| 199 | Cs 27 | −0.0200 −0.0003 0.0000 | 0.52 | 2.939 | 10 |
| 200 | Cs 27 | 0.0058 −0.0191 0.0000 | 0.20 | 1.137 | 13 |
| 201 | Cs 27 | 0.0044 0.0043 −0.0190 | 0.21 | 1.169 | 10 |
| 202 | Cs 28 | −0.0200 −0.0003 0.0000 | 0.76 | 3.121 | 13 |
| 203 | Cs 28 | 0.0058 −0.0191 0.0000 | 0.19 | 1.146 | 13 |
| 204 | Cs 28 | 0.0044 0.0043 −0.0190 | 0.29 | 1.180 | 13 |
| 205 | Cs 29 | −0.0200 −0.0003 0.0000 | 0.72 | 2.032 | 10 |
| 206 | Cs 29 | 0.0058 −0.0191 0.0000 | 0.24 | 1.241 | 13 |
| 207 | Cs 29 | 0.0044 0.0043 −0.0190 | 0.54 | 2.795 | 10 |
| 208 | Cs 30 | −0.0200 −0.0003 0.0000 | 0.27 | 1.371 | 10 |
| 209 | Cs 30 | 0.0058 −0.0191 0.0000 | 0.55 | 2.790 | 13 |
| 210 | Cs 30 | 0.0044 0.0043 −0.0190 | 0.63 | 3.010 | 13 |
| 211 | Cs 31 | −0.0200 −0.0003 0.0000 | 0.51 | 2.912 | 13 |
| 212 | Cs 31 | 0.0058 −0.0191 0.0000 | 0.47 | 2.380 | 10 |
| 213 | Cs 31 | 0.0044 0.0043 −0.0190 | 0.30 | 1.596 | 10 |
| 214 | Cs 32 | −0.0200 −0.0003 0.0000 | 0.70 | 2.879 | 13 |
| 215 | Cs 32 | 0.0058 −0.0191 0.0000 | 0.49 | 2.323 | 13 |
| 216 | Cs 32 | 0.0044 0.0043 −0.0190 | 0.38 | 1.685 | 10 |
| 217 | Po 33 | −0.0200 −0.0003 0.0000 | 4.52 | 23.959 | 13 |
| 218 | Po 33 | 0.0058 −0.0191 0.0000 | 4.08 | 21.369 | 13 |
| 219 | Po 33 | 0.0044 0.0043 −0.0190 | 5.37 | 25.114 | 12 |
| 220 | Po 34 | −0.0200 −0.0003 0.0000 | 3.86 | 22.702 | 13 |
| 221 | Po 34 | 0.0058 −0.0191 0.0000 | 4.08 | 18.428 | 13 |
| 222 | Po 34 | 0.0044 0.0043 −0.0190 | 4.81 | 24.197 | 13 |
| 223 | Po 35 | −0.0200 −0.0003 0.0000 | 0.62 | 4.537 | 13 |
| 224 | Po 35 | 0.0058 −0.0191 0.0000 | 1.50 | 7.640 | 10 |
| 225 | Po 35 | 0.0044 0.0043 −0.0190 | 1.88 | 7.482 | 14 |
| 226 | Po 36 | −0.0200 −0.0003 0.0000 | 0.85 | 4.555 | 13 |
| 227 | Po 36 | 0.0058 −0.0191 0.0000 | 1.71 | 7.581 | 13 |
| 228 | Po 36 | 0.0044 0.0043 −0.0190 | 1.00 | 7.462 | 13 |
| 229 | Po 37 | −0.0200 −0.0003 0.0000 | 4.64 | 22.459 | 14 |
| 230 | Po 37 | 0.0058 −0.0191 0.0000 | 3.65 | 18.360 | 13 |
| 231 | Po 37 | 0.0044 0.0043 −0.0190 | 4.28 | 23.883 | 13 |
| 232 | Po 38 | −0.0200 −0.0003 0.0000 | 4.99 | 24.152 | 13 |
| 233 | Po 38 | 0.0058 −0.0191 0.0000 | 3.89 | 21.508 | 14 |
| 234 | Po 38 | 0.0044 0.0043 −0.0190 | 4.85 | 24.566 | 13 |
| 235 | Po 39 | −0.0200 −0.0003 0.0000 | 0.56 | 4.730 | 13 |
| 236 | Po 39 | 0.0058 −0.0191 0.0000 | 1.79 | 7.738 | 13 |
| 237 | Po 39 | 0.0044 0.0043 −0.0190 | 1.98 | 7.041 | 13 |
| 238 | Po 40 | −0.0200 −0.0003 0.0000 | 1.24 | 4.786 | 13 |
| 239 | Po 40 | 0.0058 −0.0191 0.0000 | 1.22 | 7.819 | 13 |
| 240 | Po 40 | 0.0044 0.0043 −0.0190 | 0.97 | 7.481 | 13 |

## The run that the report quotes

```
DAV:   7    -0.844777193894E+03   -0.40280E-04   -0.34733E-04  3328   0.112E-01    0.357E-02
DAV:   8    -0.844777201932E+03   -0.80381E-05   -0.20137E-05  2536   0.383E-02    0.119E-02
DAV:   9    -0.844777208156E+03   -0.62239E-05   -0.11618E-05  2488   0.175E-02    0.375E-03
DAV:  10    -0.844777205996E+03    0.21596E-05   -0.13048E-06  1360   0.125E-02    0.258E-03
DAV:  11    -0.844777202693E+03    0.33035E-05   -0.92283E-07  1344   0.842E-03    0.778E-04
DAV:  12    -0.844777200787E+03    0.19055E-05   -0.76183E-07  1344   0.752E-03    0.997E-04
DAV:  13    -0.844777200042E+03    0.74501E-06   -0.60093E-07  1304   0.612E-03
   1 F= -.84477720E+03 E0= -.84477720E+03  d E =-.159788E-24
```

```
  FREE ENERGIE OF THE ION-ELECTRON SYSTEM (eV)
  ---------------------------------------------------
  free  energy   TOTEN  =      -844.77720004 eV

  energy  without entropy=     -844.77720004  energy(sigma->0) =     -844.77720004
 POSITION                                       TOTAL-FORCE (eV/Angst)
 -----------------------------------------------------------------------------------
      0.27747      2.48596     10.04150        -0.147652      0.006133     -0.086392
      0.87825      6.74678      4.48197        -0.003057     -0.000356      0.000776
      1.86393      0.40966     12.53603        -0.014924     -0.007254      0.003217
      1.67057      0.36951      4.63591        -0.006429     -0.012959     -0.024313
     -0.75892      1.98922      4.93266         0.008630      0.007246     -0.011463
      4.50761     -1.13556      9.64875         0.000877     -0.008878      0.003155
      0.42009      2.68986     12.75873        -0.119746      0.010231      0.075759
      1.51457      4.60897     11.17889        -0.049644      0.041114     -0.002956
      0.71190      6.50172      1.82409        -0.004332      0.003875      0.005266
      1.89442      0.43458      2.02524         0.005208     -0.002823      0.000350
     -3.10884     -1.37267     12.74663         0.000114     -0.006288     -0.001156
     -0.99727      2.13976      1.78563        -0.001860      0.000131     -0.002691
      2.06625      0.49934      9.92015        -0.005032     -0.013551      0.016541
      2.10095      3.01154      4.49773         0.011833      0.009554      0.008465
      1.69600     -2.08082     10.06411        -0.005212     -0.006437     -0.008668
     -0.13089      4.11720      3.39874        -0.002248      0.006080      0.003609
     -1.99517      5.96572      4.87834         0.000338     -0.006798      0.002548
      3.22083      3.20438      9.64320        -0.042391     -0.016684      0.028177
      2.01568     -2.21205     12.72404         0.002616      0.000405     -0.000858
     -3.68098      0.93128     11.45926        -0.004555     -0.035348     -0.003127
     -2.05527      5.80273      1.75743         0.016155      0.016902      0.028226
      1.79155      3.12987      1.77467        -0.001499     -0.002418      0.002803
     -4.53754      3.28712     12.83256        -0.056822     -0.023115     -0.031755
     -0.35871     -0.29708      3.09602        -0.004325      0.002553      0.003373
      2.48528     -1.54494      7.27161         0.001425     -0.001405      0.001991
     -3.59595      1.05360     14.63802        -0.004876      0.009224     -0.010937
      4.51896      1.21589      3.43587        -0.002050     -0.001934     -0.000654
     -0.79117     -0.32003     11.14477        -0.009177     -0.017964      0.002590
      1.27985      2.36334      7.27432         0.023875      0.005068     -0.006390
      1.41486      4.88825     14.60278         0.011168      0.004613      0.006189
      3.15114      5.44086      3.21814        -0.003286     -0.001109      0.001113
     -1.96179      3.87434     11.31658        -0.045691      0.006551      0.004764
      0.59565      2.17820      3.23536        -0.015474     -0.016118      0.012397
      3.08199     -0.96730     11.32006        -0.000878      0.064944     -0.008484
     -1.19882     -0.52818      6.41888        -0.012850     -0.005293      0.013933
      4.96827      1.39331      8.13067        -0.011284      0.016073     -0.012707
     -0.89260      6.90892      3.22416         0.006748     -0.002165     -0.025463
      1.96237      2.59095     11.32005         0.492113     -0.004204      0.003332
     -2.40248      3.69339      6.43625        -0.018813      0.007591      0.027706
      3.61343      5.50441      8.12100         0.013006     -0.025189     -0.018268
 -----------------------------------------------------------------------------------
    total drift:                               -0.005894      0.000661     -0.005085
```

## Frequencies at the wave vectors that the supercell holds, in THz

Further known sources of error: the phonons' missing dipole–dipole term.
